# A search for the full decomposition for F1-1: ScTl8FeBr12Cl2

Its self-consistent runs, the preliminary ones and those for corrections included. Energies and band edges depend on the cutoff and k-points, and different programs and functionals share no zero
| Program | Functional | Cutoff (eV) | Cell | Å³/atom | k-points | Energy (eV) | Pressure (GPa) | Largest force (eV/Å) |
| --- | --- | --- | --- | --- | --- | --- | --- | --- |
| VASP | r2scan+rvv10 (spin) | 500 | Fe2Br6 | 29.284 | 5 | −114.13127 |  | 0.0897 |
| VASP | r2scan+rvv10 (spin) | 600 | Fe2Br6 | 27.359 | 4 | −114.30814 | −0.011 | 0.0051 |
| VASP | r2scan+rvv10 | 500 | Fe2Br6 | 27.359 | 5 | −110.55025 |  | 1.2240 |
| VASP | r2scan+rvv10 (spin) | 500 | Fe2Br6 | 27.359 | 5 | −114.18080 |  | 0.0114 |
| VASP | r2scan+rvv10 (spin) | 500 | Fe2Br6 | 27.359 | 5 | −114.19061 |  | 0.0589 |
| VASP | r2scan+rvv10 (spin) | 500 | Fe4Br12 | 27.359 | 4 | −228.40699 |  | 0.0177 |
| VASP | r2scan+rvv10 (spin) | 500 | Fe2Br6 | 27.359 | 8 | −114.18058 |  | 0.0116 |
| VASP | r2scan+rvv10 (spin) | 500 | Fe4Br12 | 27.359 | 4 | −228.37706 |  | 0.0552 |
| VASP | r2scan+rvv10 (spin) | 600 | Fe4Br12 | 27.359 | 10 | −228.66601 | −0.036 | 0.0141 |
| VASP | r2scan+rvv10 (spin) | 500 | Tl1Br1 | 32.160 | 10 | −67.58338 |  | 0.0000 |
| VASP | r2scan+rvv10 | 600 | Tl1Br1 | 30.655 | 8 | −67.60516 | 0.065 | 0.0000 |
| VASP | r2scan+rvv10 | 600 | Tl1Br1 | 30.655 | 28 | −67.59419 | 0.182 | 0.0000 |
| VASP | r2scan+rvv10 (spin) | 500 | Tl6Sc2Br12 | 32.253 | 5 | −527.13344 |  | 0.0698 |
| VASP | r2scan+rvv10 | 600 | Tl6Sc2Br12 | 31.008 | 4 | −527.20849 | 0.064 | 0.0088 |
| VASP | r2scan+rvv10 | 600 | Tl6Sc2Br12 | 31.008 | 9 | −527.23983 | 0.040 | 0.0111 |
| VASP | r2scan+rvv10 (spin) | 500 | Tl4Fe4Cl16 | 31.522 | 5 | −391.67485 |  | 0.0984 |
| VASP | r2scan+rvv10 (spin) | 600 | Tl4Fe4Cl16 | 28.402 | 5 | −392.27037 | 0.023 | 0.0128 |
| VASP | r2scan+rvv10 | 500 | Tl4Fe4Cl16 | 28.402 | 5 | −379.66244 |  | 0.9891 |
| VASP | r2scan+rvv10 (spin) | 500 | Tl4Fe4Cl16 | 28.402 | 5 | −391.96419 |  | 0.0131 |
| VASP | r2scan+rvv10 (spin) | 500 | Tl4Fe4Cl16 | 28.402 | 5 | −391.98691 |  | 0.0171 |
| VASP | r2scan+rvv10 (spin) | 500 | Tl4Fe4Cl16 | 28.402 | 5 | −391.99299 |  | 0.0153 |
| VASP | r2scan+rvv10 (spin) | 600 | Tl4Fe4Cl16 | 28.402 | 12 | −392.30175 | 0.335 | 0.0113 |
| VASP | r2scan+rvv10 (spin) | 500 | Fe2Br2Cl4 | 34.765 | 9 | −86.75828 |  | 0.0583 |
| VASP | r2scan+rvv10 (spin) | 600 | Fe2Br2Cl4 | 26.564 | 7 | −87.09508 | −0.012 | 0.0163 |
| VASP | r2scan+rvv10 (spin) | 600 | Fe2Br2Cl4 | 26.484 | 10 | −87.09600 | 0.022 | 0.0069 |
| VASP | r2scan+rvv10 (spin) | 600 | Fe2Br2Cl4 | 26.484 | 42 | −87.09594 | 0.091 | 0.0069 |
| VASP | r2scan+rvv10 | 500 | Fe2Br2Cl4 | 26.484 | 17 | −82.29666 |  | 1.1765 |
| VASP | r2scan+rvv10 (spin) | 500 | Fe2Br2Cl4 | 26.484 | 17 | −86.95521 |  | 0.0170 |
| VASP | r2scan+rvv10 (spin) | 500 | Fe2Br2Cl4 | 26.484 | 17 | −87.01723 |  | 0.1002 |
| VASP | r2scan+rvv10 (spin) | 500 | Fe4Br4Cl8 | 26.484 | 11 | −173.93832 |  | 0.0153 |
| VASP | r2scan+rvv10 (spin) | 500 | Fe4Br4Cl8 | 26.484 | 14 | −174.00845 |  | 0.0884 |
| VASP | r2scan+rvv10 (spin) | 500 | Fe2Br2Cl4 | 26.484 | 18 | −86.95519 |  | 0.0174 |
| VASP | r2scan+rvv10 (spin) | 500 | Fe4Br4Cl8 | 26.484 | 11 | −174.05040 |  | 0.0918 |
| VASP | r2scan+rvv10 (spin) | 500 | Fe4Br4Cl8 | 26.484 | 14 | −174.01723 |  | 0.0805 |
| VASP | r2scan+rvv10 (spin) | 600 | Fe2Br2Cl4 | 26.484 | 37 | −87.15832 | −0.187 | 0.1035 |
| VASP | r2scan+rvv10 (spin) | 600 | Fe4Br4Cl8 | 26.484 | 22 | −174.33174 | −0.245 | 0.0984 |
| VASP | r2scan+rvv10 (spin) | 500 | Fe2Br2Cl4 | 34.765 | 17 | −86.75933 |  | 0.0596 |
| VASP | r2scan+rvv10 (spin) | 500 | Fe2Br2Cl4 | 34.765 | 17 | −86.78409 |  | 0.0551 |
| VASP | r2scan+rvv10 (spin) | 500 | Fe4Br4Cl8 | 34.765 | 11 | −173.53455 |  | 0.0606 |
| VASP | r2scan+rvv10 (spin) | 500 | Fe1Br2 | 27.953 | 21 | −43.25956 |  | 0.1040 |
| VASP | r2scan+rvv10 (spin) | 600 | Fe1Br2 | 25.203 | 34 | −43.48288 | −0.045 | 0.0106 |
| VASP | r2scan+rvv10 (spin) | 600 | Fe1Br2 | 25.170 | 21 | −43.47901 | −0.066 | 0.0044 |
| VASP | r2scan+rvv10 (spin) | 600 | Fe1Br2 | 25.170 | 78 | −43.35474 | −0.879 | 0.0968 |
| VASP | r2scan+rvv10 | 500 | Fe1Br2 | 25.170 | 53 | −41.77702 |  | 1.3091 |
| VASP | r2scan+rvv10 (spin) | 500 | Fe1Br2 | 25.170 | 53 | −43.29041 |  | 0.0918 |
| VASP | r2scan+rvv10 (spin) | 500 | Fe2Br4 | 25.170 | 30 | −86.85151 |  | 0.0267 |
| VASP | r2scan+rvv10 (spin) | 500 | Fe2Br4 | 25.170 | 46 | −86.84383 |  | 0.0450 |
| VASP | r2scan+rvv10 (spin) | 500 | Fe2Br4 | 25.170 | 32 | −86.57858 |  | 0.0859 |
| VASP | r2scan+rvv10 (spin) | 500 | Fe1Br2 | 25.170 | 60 | −43.28629 |  | 0.0902 |
| VASP | r2scan+rvv10 (spin) | 500 | Fe2Br4 | 25.170 | 34 | −86.85134 |  | 0.0260 |
| VASP | r2scan+rvv10 (spin) | 500 | Fe1Br2 | 25.170 | 60 | −43.28947 |  | 0.0913 |
| VASP | r2scan+rvv10 (spin) | 500 | Fe2Br4 | 25.170 | 50 | −86.84550 |  | 0.0436 |
| VASP | r2scan+rvv10 (spin) | 500 | Fe4Br8 | 25.170 | 20 | −172.93801 |  | 0.2965 |
| VASP | r2scan+rvv10 (spin) | 500 | Fe1Br2 | 25.170 | 57 | −43.29341 |  | 0.0928 |
| VASP | r2scan+rvv10 (spin) | 600 | Fe2Br4 | 25.070 | 11 | −86.92982 | 0.055 | 0.0083 |
| VASP | r2scan+rvv10 (spin) | 600 | Fe2Br4 | 25.024 | 14 | −86.96657 | 0.047 | 0.0123 |
| VASP | r2scan+rvv10 (spin) | 600 | Fe2Br4 | 25.024 | 46 | −86.96729 | 0.200 | 0.0110 |
| VASP | r2scan+rvv10 (spin) | 500 | Fe1Br2 | 27.953 | 53 | −43.25395 |  | 0.1001 |
| VASP | r2scan+rvv10 (spin) | 500 | Fe2Br4 | 27.953 | 34 | −86.35913 |  | 0.1101 |
| VASP | r2scan+rvv10 (spin) | 500 | Fe1Br2 | 27.953 | 60 | −43.25279 |  | 0.1001 |
| VASP | r2scan+rvv10 (spin) | 500 | Tl6Fe2Br10 | 32.414 | 5 | −492.13876 |  | 0.0765 |
| VASP | r2scan+rvv10 (spin) | 600 | Tl6Fe2Br10 | 30.916 | 5 | −492.35903 | 0.005 | 0.0036 |
| VASP | r2scan+rvv10 (spin) | 600 | Tl6Fe2Br10 | 30.916 | 13 | −492.36032 | 0.009 | 0.0054 |
| VASP | r2scan+rvv10 | 500 | Tl6Fe2Br10 | 30.916 | 5 | −485.88595 |  | 0.6630 |
| VASP | r2scan+rvv10 (spin) | 500 | Tl6Fe2Br10 | 30.916 | 5 | −492.22894 |  | 0.0073 |
| VASP | r2scan+rvv10 (spin) | 500 | Tl6Fe2Br10 | 30.916 | 5 | −492.23141 |  | 0.0074 |
| VASP | r2scan+rvv10 (spin) | 500 | Tl12Fe4Br20 | 30.916 | 4 | −984.45218 |  | 0.0093 |
| VASP | r2scan+rvv10 (spin) | 600 | Tl6Fe2Br10 | 30.916 | 9 | −492.36275 | 0.005 | 0.0078 |
| VASP | r2scan+rvv10 (spin) | 500 | Tl6Sc2Cl12 | 28.131 | 5 | −446.91827 |  | 0.0539 |
| VASP | r2scan+rvv10 | 600 | Tl6Sc2Cl12 | 27.019 | 5 | −447.03271 | 0.059 | 0.0052 |
| VASP | r2scan+rvv10 | 600 | Tl6Sc2Cl12 | 27.019 | 12 | −447.03579 | 0.103 | 0.0045 |
